# Thermal expansion and heat capacity: NaZn2AsSe, polymorph S233

The nominal charges in NaZn2AsSe are Na +1, Zn +2, As -3 and Se -2.

Thermal expansion and heat capacity of polymorph S233, from harmonic phonons in the learned potential
| At 300 K | Value | Error bar | The bar covers |
| --- | --- | --- | --- |
| Volume expansion, first order (10⁻⁶/K) | 45.0 | ±10.1 | supercell, mesh and strain; the two theories; the potential against DFT |
| Volume expansion, quasi-harmonic over volume (10⁻⁶/K) | 54.4 | ±10.4 | the two theories; the fit's range; the potential against DFT |
| Grüneisen parameter, αBV/Cv | 1.04 | ±0.22 | supercell, mesh and strain; the two theories; the potential against DFT |
| Cp (J/(K mol of atoms)) | 24.08 | ±0.15 | supercell, mesh and strain; the expansion's bar |
| Vibrational entropy (J/(K mol of atoms)) | 37.21 | ±0.61 | supercell, mesh and strain; the potential against DFT |
| Static bulk modulus (GPa) | 42.6 | ±2.0 | supercell, mesh and strain; the potential against DFT |
| Bulk modulus, quasi-harmonic over volume (GPa) | 37.6 | ±1.8 | the fit's range; the potential against DFT |
| Cp (J/(g K)) | 0.391 | ±0.002 | supercell, mesh and strain; the expansion's bar |
| Debye temperature of the hot limit, from the mean square frequency (K) | 302 | not calculated | nothing |

Linear expansion of S233 at 300 K, to first order (10⁻⁶/K)
| Run | Along a | Along b | Along c | Least principal value | Middle | Greatest |
| --- | --- | --- | --- | --- | --- | --- |
| Main | 7.7 | 7.7 | 29.5 | 7.7 | 7.7 | 29.5 |
| Repeated with other settings | 7.9 | 7.9 | 29.1 | 7.9 | 7.9 | 29.1 |

Against temperature
| T (K) | Volume expansion, first order (10⁻⁶/K) | Volume expansion, quasi-harmonic over volume (10⁻⁶/K) | Cp, first order (J/(g K)) | Bulk modulus, quasi-harmonic over volume (GPa) |
| --- | --- | --- | --- | --- |
| 100 | 30.7 | 33.2 | 0.281 | 40.9 |
| 200 | 42.1 | 47.9 | 0.367 | 39.3 |
| 300 | 45.0 | 54.4 | 0.391 | 37.6 |
| 400 | 46.1 | 59.8 | 0.402 | 35.7 |
| 600 | 46.9 | 71.5 | 0.412 | 31.8 |
| 900 | 47.3 | 99.1 | 0.421 | 25.2 |

Sources of the error bar on the first-order volume expansion of S233, added in quadrature
| Source | Arithmetic | Change (10⁻⁶/K) |
| --- | --- | --- |
| supercell, mesh and strain | 44.92 − 45.01 | −0.09 |
| the two theories | 54.45 − 45.01 | 9.44 |
| the potential against DFT | 45.01 × (1.05²/1.02 − 1) | 3.64 |

Limits and warnings
No bar covers anharmonicity beyond the quasi-harmonic level or the functional's error. The test against DFT enters only as overall ratios of the forces in a fixed cell, and strains nothing, so the potential's error can be far over these bars, most of all in the bulk modulus.
For Se in S233 40% of the rms force isn't harmonic at 600 K, so that element's motion is rough from there.
No separate long-range electric term is added to the phonons, so the splitting of longitudinal from transverse optical modes is missing at Γ and rough near it.
Values above room temperature assume that the phase survives.

Wall time and hardware
The relaxation and the phonons at rest, under strain and at each volume, with their tests, in the learned potential, for S233 (10 atoms in the cell): 8 s on one H100 and 20 CPU cores, both shared with up to five other calculations.
